# Thermal expansion and heat capacity: Mn2NiHgO6, polymorph F1

The nominal charges in Mn2NiHgO6 are Mn +4, Ni +2, Hg +2 and O -2.

Thermal expansion and heat capacity of polymorph F1, from harmonic phonons in the learned potential
Polymorph F1's values are those of ordering F1-1 (P-1, 20 atoms) alone. It stands for 100% of the weight at 300 K, which is its own and that of any other orderings that weren't calculated and are assigned to it. It is periodic, so disorder among the sites isn't included.
| At 300 K | Value | Error bar | The bar covers |
| --- | --- | --- | --- |
| Volume expansion, first order (10⁻⁶/K) | 26.1 | ±3.0 | supercell, mesh and strain; the two theories |
| Volume expansion, quasi-harmonic over volume (10⁻⁶/K) | 24.4 | ±1.8 | the two theories; the fit's range |
| Grüneisen parameter, αBV/Cv | 1.28 | ±0.14 | supercell, mesh and strain; the two theories |
| Cp (J/(K mol of atoms)) | 18.83 | ±0.08 | supercell, mesh and strain; the expansion's bar |
| Vibrational entropy (J/(K mol of atoms)) | 18.72 | ±0.01 | supercell, mesh and strain |
| Static bulk modulus (GPa) | 137.4 | ±0.8 | supercell, mesh and strain |
| Bulk modulus, quasi-harmonic over volume (GPa) | 127.9 | ±1.8 | the fit's range |
| Cp (J/(g K)) | 0.405 | ±0.002 | supercell, mesh and strain; the expansion's bar |
| Debye temperature of the hot limit, from the mean square frequency (K) | 784 | not calculated | nothing |

Linear expansion of F1 at 300 K, to first order (10⁻⁶/K)
| Run | Along a | Along b | Along c | Least principal value | Middle | Greatest |
| --- | --- | --- | --- | --- | --- | --- |
| Main | 8.2 | 12.0 | −9.3 | −13.3 | 6.7 | 32.7 |
| Repeated with other settings | 8.6 | 7.9 | −3.8 | −7.3 | 6.6 | 24.2 |

Against temperature
| T (K) | Volume expansion, first order (10⁻⁶/K) | Volume expansion, quasi-harmonic over volume (10⁻⁶/K) | Cp, first order (J/(g K)) | Bulk modulus, quasi-harmonic over volume (GPa) |
| --- | --- | --- | --- | --- |
| 100 | 13.0 | 10.2 | 0.148 | 133.6 |
| 200 | 21.2 | 18.8 | 0.307 | 130.9 |
| 300 | 26.1 | 24.4 | 0.405 | 127.9 |
| 400 | 28.6 | 28.0 | 0.458 | 124.6 |
| 600 | 30.9 | 32.9 | 0.508 | 117.6 |
| 900 | 32.0 | 38.9 | 0.538 | 106.5 |

Sources of the error bar on the first-order volume expansion of F1, added in quadrature
| Source | Arithmetic | Change (10⁻⁶/K) |
| --- | --- | --- |
| supercell, mesh and strain | 23.55 − 26.07 | −2.52 |
| the two theories | 24.44 − 26.07 | −1.63 |

Limits and warnings
No bar covers anharmonicity beyond the quasi-harmonic level or the functional's error.
The potential has no spins, so magnetic order, its heat capacity and its coupling to the lattice are left out.
For Hg in F1 44% of the rms force isn't harmonic at 600 K, so that element's motion is rough from there.
No separate long-range electric term is added to the phonons, so the splitting of longitudinal from transverse optical modes is missing at Γ and rough near it.
Values above room temperature assume that the phase survives.

Wall time and hardware
The relaxation and the phonons at rest, under strain and at each volume, with their tests, in the learned potential, for F1 (20 atoms in the cell): 104 s on one H100 and 20 CPU cores, both shared with up to five other calculations.
